# The study of a defect in HSE06 for S98: K2NaCa6Ta6Tl2CuO24

Its self-consistent runs, the preliminary ones and those for corrections included. Energies and band edges depend on the cutoff and k-points, and different programs and functionals share no zero. A gap that is reported also takes in k-points off these meshes
| Program | Functional | Cutoff (eV) | Cell | Å³/atom | k-points | Energy (eV) | Band edges on its mesh (eV) | Pressure (GPa) | Largest force (eV/Å) |
| --- | --- | --- | --- | --- | --- | --- | --- | --- | --- |
| Our DFT code | r2scan+rvv10 | 500 | K2Na1Tl2Ca6Cu1Ta6O24 | 13.431 | 13 | −118384.20677 | 9.0925 10.6763 | −0.146 | 0.1410 |
| Our DFT code | r2scan+rvv10 | 500 | K2Na1Tl2Ca6Cu1Ta6O24 | 13.433 | 13 | −118384.20935 | 9.0834 10.6796 | −0.008 | 0.0094 |
| Our DFT code | r2scan+rvv10 | 500 | K2Na1Tl2Ca6Cu1Ta6O24 | 13.433 | 42 | −118384.20929 | 9.0942 10.6524 | −0.008 | 0.0092 |
| Our DFT code | r2scan (the frozen core as stored) | 500 | K2Na1Tl2Ca6Cu1Ta6O24 | 13.433 | 13 | −118421.21103 | 9.1084 10.7222 | 1.202 | 0.0538 |
| Our DFT code | r2scan (the frozen core as stored) | 500 | K2Na1Tl2Ca6Cu1Ta6O24 | 13.433 | 42 | −118421.21097 | 9.1188 10.6951 | 1.202 | 0.0538 |
| Our DFT code | r2scan (the frozen core as stored) | 500 | K2Na1Tl2Ca6Cu1Ta6O24 | 13.433 | 42 | −118421.21097 | 9.1188 10.6951 |  |  |
| Our DFT code | hse06 (the frozen core as stored) | 500 | K2Na1Tl2Ca6Cu1Ta6O24 | 13.433 | 6 | −118250.03897 | 8.5224 10.7881 |  |  |
| Our DFT code | r2scan (the frozen core as stored) | 500 | K2Na1Tl2Ca6Cu1Ta6O24 | 13.433 | 23 | −118421.21104 | 9.1085 10.7019 | 1.202 | 0.0538 |
| VASP | r2scan | 420 | K2Na1Tl2Ca6Cu1Ta6O24 | 13.433 | 23 | −729.57725 |  | 0.525 | 0.1667 |
| VASP | r2scan+rvv10 | 420 | K2Na1Tl2Ca6Cu1Ta6O24 | 13.433 | 23 | −720.82316 |  | −0.651 | 0.2105 |
| Our DFT code | r2scan | 500 | K2Na1Tl2Ca6Cu1Ta6O24 | 13.433 | 13 | −118421.17085 | 9.1118 10.7274 | 1.315 | 0.0342 |
| Our DFT code | r2scan | 500 | K2Na1Tl2Ca6Cu1Ta6O24 | 13.433 | 42 | −118421.17080 | 9.1223 10.7003 | 1.315 | 0.0342 |
| Our DFT code | r2scan | 500 | K2Na1Tl2Ca6Cu1Ta6O24 | 13.433 | 13 | −118421.17085 | 9.1118 10.7274 |  |  |
| Our DFT code | r2scan | 500 | K2Na1Tl2Ca6Cu1Ta6O24 | 13.433 | 19 | −118421.17110 | 9.1186 10.7071 |  |  |

Its other runs
| Program | Run | Functional | Cutoff or basis | Atoms | k-mesh | Charge | Energy (eV) | Levels round the gap (eV) |
| --- | --- | --- | --- | --- | --- | --- | --- | --- |
| VASP | supercell | pbesol | 300 eV | 84 | one point |  | −675.40433 | 2.761 2.943 4.586 5.664 |
| VASP | supercell | pbesol | 300 eV | 84 | one point | -1 | −668.05764 | 2.680 2.860 4.488 5.603 |
| VASP | supercell | pbesol | 300 eV | 84 | one point | -1 | −667.99114 | 2.675 2.854 4.485 5.605 |
| VASP | supercell | pbesol | 300 eV | 84 | one point | -1 | −668.07305 | 2.712 2.905 4.521 5.614 |
| VASP | supercell | pbesol | 300 eV | 84 | one point | +1 | −673.62865 | 2.141 2.567 2.591 4.397 |
| VASP | supercell | pbesol | 300 eV | 84 | one point | +1 | −673.62829 | 2.148 2.592 2.606 4.387 |
| VASP | supercell | pbesol | 300 eV | 84 | one point | +1 | −672.12171 | 2.661 2.847 4.491 5.005 |
| VASP | supercell | pbesol | 300 eV | 84 | one point |  | −671.07583 | 2.526 2.789 4.453 5.620; 2.541 2.823 3.010 4.487 |
| VASP | supercell | pbesol | 300 eV | 84 | one point |  | −667.66019 | 2.912 4.442 4.779 5.609; 2.788 2.986 4.708 4.873 |
| VASP | supercell | pbesol | 300 eV | 84 | one point |  | −671.08341 | 2.543 2.767 4.438 5.618; 2.557 2.800 3.003 4.471 |
| VASP | supercell | r2scan+rvv10 | 420 eV | 84 | one point |  | −1441.69116 | 2.660 2.824 4.548 5.776 |
| VASP | supercell | r2scan+rvv10 | 420 eV | 84 | one point | -1 | −1431.67044 | 2.595 2.777 4.474 5.721 |
| VASP | supercell | r2scan+rvv10 | 420 eV | 84 | one point | +1 | −1435.19720 | 2.436 2.738 4.462 5.166 |
| VASP | supercell | r2scan+rvv10 | 420 eV | 84 | one point |  | −1434.72539 | 2.316 2.666 4.388 5.726; 2.320 2.679 3.206 4.427 |
| VASP | supercell distorted for a carrier | pbesol | 300 eV | 84 | one point | -1 | −667.54913 | 3.390 4.009 4.614 5.614 |
| VASP | supercell distorted for a carrier | pbesol | 300 eV | 84 | one point | -1 | −666.87709 | 3.000 3.824 4.505 5.540 |
| VASP | supercell distorted for a carrier | pbesol | 300 eV | 84 | one point | -1 | −667.47216 | 3.502 4.089 4.621 5.610 |
| VASP | supercell distorted for a carrier | r2scan+rvv10 | 420 eV | 84 | one point | -1 | −1431.06397 | 3.403 4.038 4.580 5.726 |
| VASP | supercell | pbesol | 300 eV | 84 | one point | -1 | −668.06826 | 2.748 2.974 4.542 5.613 |
| VASP | supercell | pbesol | 300 eV | 84 | one point |  | −675.40290 | 2.763 2.948 4.585 5.665 |
| VASP | supercell | hse06 | 420 eV | 84 | one point |  | −767.22668 | 1.368 2.125 4.544 6.034; 1.370 2.136 4.003 4.691 |
| VASP | supercell | hse06 | 420 eV | 84 | one point | -1 | −764.04984 | 2.007 2.214 4.626 6.031 |
| VASP | supercell | hse06 | 420 eV | 84 | one point |  | −771.00734 | 2.069 2.258 4.703 6.089 |
| VASP | supercell | hse06 | 420 eV | 84 | one point |  | −767.11712 | 1.445 2.171 4.688 6.069; 1.448 2.183 3.669 4.720 |
